# Thermoelectric transport: SrMnAg2I8, polymorph S19

The nominal charges in SrMnAg2I8 are Sr +2, Mn +4, Ag +1 and I -1.

Seebeck coefficient from the bands alone at 300 K, by net doping, for S19 with a gap of 0.94 eV, in μV/K (VASP, r²SCAN+U without spin–orbit coupling; BoltzTraP2; ± is the largest change with a tenth of the k-points left out)
| State | Carriers | 10¹⁸ per cm³ | 10¹⁹ | 10²⁰ | 10¹⁹, with the rate following the density of states |
| --- | --- | --- | --- | --- | --- |
| S19 | holes | +560 | +362 ± 4 | +172 | +305 |
| S19 | electrons | −524 | −326 ± 6 | −138 | −291 |

Spins
U − J is 1.8 eV on Mn d, as fixed by matching HSE06's moment in this compound. The moments were started parallel, as in the lowest of the calculated orders that fit this cell, and the cell ended with 10.0 μB. That state is kept at every temperature. That parts the two spins' edges by 149 meV for holes and 1 meV for electrons. Once heat disorders the moments both spins would count alike, which can double a band's effective density of states and add up to (k/e) ln 2 to the size of its Seebeck coefficient.

No power factor or zT
Neither is given for holes and electrons, since their scattering wasn't calculated.
